# Powder patterns and thermal motion: Dy3V3Pb2F32, polymorph F3

DFT here is VASP in r²SCAN+rVV10.

The nominal charges in Dy3V3Pb2F32 are Dy +3, V +5, Pb +4 and F -1.

Conventional cell of polymorph F3 at 300 K, from DFT's static cell and the learned potential's expansion by zero-point and thermal motion together
Polymorph F3's values are those of ordering F3-1 (P1, 40 atoms) alone. It stands for 100% of the weight at 300 K, which is its own and that of any other orderings that weren't calculated and are assigned to it. It is periodic, so disorder among the sites isn't included.
| Space group | a (Å) | b | c | α (°) | β | γ |
| --- | --- | --- | --- | --- | --- | --- |
| P1 | 5.502 | 7.527 | 14.159 | 96.1 | 99.7 | 108.6 |

Its highest X-ray peaks from 2θ = 3.1° to 70°, simulated for a wavelength of 1.5406 Å and lines 0.12° wide, each given by the reflection that adds the most at its top, and how far the learned potential's own cell would shift that
| h k l | d (Å) | 2θ (°) | Peak's height (highest = 100) | Shift in 2θ (°) |
| --- | --- | --- | --- | --- |
| 0 0 1 | 13.750 | 6.42 | 100 | −0.07 |
| −1 1 2 | 4.242 | 20.92 | 27 | −0.04 |
| 1 −1 2 | 3.894 | 22.82 | 45 | −0.25 |
| −1 1 3 | 3.549 | 25.07 | 36 | −0.08 |
| 1 1 1 | 3.281 | 27.16 | 13 | −0.18 |
| 1 1 −3 | 3.219 | 27.69 | 13 | −0.22 |

Mean square displacements in F3 at 300 K, in the learned potential (Å²)
| F | V | Dy | Pb |
| --- | --- | --- | --- |
| 0.0207 | 0.0120 | 0.0093 | 0.0094 |

Limits and warnings
Texture, absorption, anomalous scattering and diffuse scattering are left out.
Each ordering is periodic, so lines that come only from its order would be weaker, broader or absent in a disordered sample.
Neutrons are strongly absorbed by natural Dy, and that absorption is left out.
With the force constants interpolated between the supercell's own wave vectors, F3 has imaginary modes down to 0.12i THz, which are left out of any sum that meets them. At q = (−1/14, 1/14, 1/7) in the conventional cell's reciprocal axes, interpolation gives 0.12i THz, and a supercell that holds that wave vector gives 0.26 THz. So that mode is an artefact of the interpolation.
In F3 44% of the rms force at 600 K isn't harmonic, so its values at that temperature and above are rough.
No separate long-range electric term is added to the phonons, so the splitting of longitudinal from transverse optical modes is missing at Γ and rough near it.
